# Optical properties: Ba4SnW3O14, polymorph S3

The nominal charges in Ba4SnW3O14 are Ba +2, Sn +2, W +6 and O -2.

Optical properties of Ba4SnW3O14 in polymorph S3
Structure: S3 (Cm), 44 atoms
Method: independent electrons in r²SCAN+rVV10, shifted by 0.70 eV to HSE06's gap
Left out: excitons, local fields (not in the ±; a field response has them), transitions that need a phonon, spin–orbit coupling in the spectrum, bands over 19 eV up


VASP, static dielectric tensor before the shift
     E(ev)        X           Y           Z          XY          YZ          ZX
    0.000000    4.857906    4.731460    4.560676   -0.199757    0.023158    0.017347

VASP, HSE06's levels at the band edges (eV)
 k-point     1 :       0.0000    0.0000    0.0000
  band No.  band energies     occupation
    179       3.7960      2.00000
    180       4.1367      2.00000
    181       7.8375      0.00000
    182       8.0196      0.00000

Direct transitions in r²SCAN+rVV10, with oscillator strengths f along x, y, z
lowest: 2.996 eV at Γ, (O p 60%, Sn s 16% and Sn p 11%) → (W d 70% and O p 19%), f = 0.0002, 0.0005, 0.0004
lowest with f ≥ 0.05: 3.426 eV at Γ, (O p 60%, Sn s 16% and Sn p 11%) → (W d 65% and O p 27%), f = 0.1402, 0.2701, 0.0028

First and highest prominent peaks of the mean ε₂ below 14 eV
4.44 eV: 2.26, O p → W d 40% and O p → O p 16%
6.08 eV: 7.62, O p → W d 55% and O p → O p 23%
10.88 eV: 4.26, O p → Ba d 38% and O p → O p 17%

Colour of daylight after 10 µm (CIELAB)
after the shift: L* 100, a* 0, b* 0
with no shift: L* 100, a* 0, b* 0

Values (± is the change between k-meshes, and at least the last digit; the spectrum's two meshes share their count along a₃)
Gap in r²SCAN+rVV10 (eV): 3.00
Gap in HSE06 (eV): 3.70 ± 0.01
Least direct gap after the shift (eV): 3.70 ± 0.01
Gap in HSE06 with r²SCAN's spin–orbit change (eV): 3.62 ± 0.01
Mean electronic permittivity after the shift: 4.38 ± 0.02
Most that the missing bands could add to it, by the sum rule: 0.82
Mean permittivity with no shift: 4.72
Mean index at 589 nm: 2.168 ± 0.005
Birefringence at 589 nm without local fields: 0.109 ± 0.004
Abbe number: 20 ± 1
Energy at which absorption first reaches 1 per µm (eV): 3.90 ± 0.06
Absorption 0.5 eV above the least direct gap (1/µm): 19.5 ± 2.2
Exciton's radius in the hydrogen model (Å): 2.5 (under the model's least radius, 8; binding: no value)
Ideal solar efficiency of a 500 nm film (%): 0.2 ± 0.1
Solar limit of a perfect absorber with the same gap (%): 0.6 ± 0.1



Wall time and hardware
Rough PBE steps, only to start the orbitals (for the spectrum), in VASP at 600 eV, 44 atoms of S3 (Cm), 10 k-points, 220 bands: 522 s on 16 CPU cores (Intel(R) Xeon(R) Processor)
r²SCAN+rVV10, self-consistent (for the spectrum), in VASP at 600 eV, 44 atoms of S3 (Cm), 10 k-points, 220 bands: 422 s on 16 CPU cores (Intel(R) Xeon(R) Processor)
r²SCAN+rVV10, dielectric function at the held density (for the spectrum), in VASP at 600 eV, 44 atoms of S3 (Cm), 8 k-points, 376 bands: 414 s on 16 CPU cores (Intel(R) Xeon(R) Processor)
r²SCAN+rVV10, dielectric function at the held density (for the spectrum), in VASP at 600 eV, 44 atoms of S3 (Cm), 10 k-points, 384 bands: 429 s on 16 CPU cores (Intel(R) Xeon(R) Processor)
r²SCAN+rVV10, dipoles at single k-points at the held density (for the spectrum), in VASP at 600 eV, 44 atoms of S3 (Cm), 1 k-point, 240 bands: 102 s on 16 CPU cores (Intel(R) Xeon(R) Processor)
Rough PBE steps, only to start the orbitals (for HSE06's gap), in VASP at 500 eV, 44 atoms of S3 (Cm), 5 k-points, 220 bands: 188 s on 16 CPU cores (AMD EPYC)
r²SCAN, self-consistent (for HSE06's gap), in VASP at 500 eV, 44 atoms of S3 (Cm), 5 k-points, 220 bands: 198 s on 16 CPU cores (AMD EPYC)
r²SCAN, continued with the band edges' points (for HSE06's gap), in VASP at 500 eV, 44 atoms of S3 (Cm), 5 k-points, 220 bands: 144 s on 16 CPU cores (AMD EPYC)
HSE06, self-consistent from converged r²SCAN orbitals (for HSE06's gap), in VASP at 500 eV, 44 atoms of S3 (Cm), 5 k-points, 208 bands: 3055 s on 16 CPU cores (AMD EPYC)
Rough PBE steps, only to start the orbitals (for the error bar of HSE06's gap), in VASP at 500 eV, 44 atoms of S3 (Cm), 4 k-points, 220 bands: 79 s on 16 CPU cores (AMD EPYC)
r²SCAN, self-consistent (for the error bar of HSE06's gap), in VASP at 500 eV, 44 atoms of S3 (Cm), 4 k-points, 220 bands: 100 s on 16 CPU cores (AMD EPYC)
r²SCAN, continued with the band edges' points (for the error bar of HSE06's gap), in VASP at 500 eV, 44 atoms of S3 (Cm), 4 k-points, 220 bands: 99 s on 16 CPU cores (AMD EPYC)
HSE06, self-consistent from converged r²SCAN orbitals (for the error bar of HSE06's gap), in VASP at 500 eV, 44 atoms of S3 (Cm), 4 k-points, 208 bands: 902 s on 16 CPU cores (AMD EPYC)
Rough PBE steps, only to start the orbitals (for the spin–orbit change), in VASP at 500 eV, 44 atoms of S3 (Cm), 4 k-points, 220 bands: 200 s on 16 CPU cores (Intel(R) Xeon(R) Processor)
r²SCAN, self-consistent (for the spin–orbit change), in VASP at 500 eV, 44 atoms of S3 (Cm), 4 k-points, 220 bands: 175 s on 16 CPU cores (Intel(R) Xeon(R) Processor)
r²SCAN, continued with the band edges' points (for the spin–orbit change), in VASP at 500 eV, 44 atoms of S3 (Cm), 4 k-points, 220 bands: 281 s on 16 CPU cores (Intel(R) Xeon(R) Processor)
Rough PBE steps, only to start the orbitals of spinors (for the spin–orbit change), in VASP at 500 eV, 44 atoms of S3 (Cm), 4 k-points, 440 bands: 954 s on 16 CPU cores (Intel(R) Xeon(R) Processor)
r²SCAN with spin–orbit coupling, self-consistent (for the spin–orbit change), in VASP at 500 eV, 44 atoms of S3 (Cm), 4 k-points, 440 bands: 1718 s on 16 CPU cores (Intel(R) Xeon(R) Processor)
r²SCAN with spin–orbit coupling, continued with the band edges' points (for the spin–orbit change), in VASP at 500 eV, 44 atoms of S3 (Cm), 4 k-points, 440 bands: 1063 s on 16 CPU cores (Intel(R) Xeon(R) Processor)

Further known sources of error: the limited number of empty bands.
